# Phonons of Rh in DFT: Tl2GaRhF6

Calculated with VASP (r²SCAN+rVV10) and phonopy.

## The displacements

| Run | Atom | Displacement (Å) | Energy above the undisplaced cell (meV) | Restoring force over displacement (eV/Å²) | Electronic steps |
| --- | --- | --- | --- | --- | --- |
| 1 | Rh 1 | 0.0000 0.0141 0.0141 | 2.39 | 12.097 | 27 |
| 2 | Rh 1 | 0.0000 −0.0141 −0.0141 | 2.39 | 12.109 | 27 |

## The run that the report quotes

```
DAV:  21    -0.619566600635E+03    0.41866E-03   -0.78978E-04 14416   0.142E-01    0.122E+00
DAV:  22    -0.619566578329E+03    0.22306E-04   -0.20492E-04 15616   0.693E-02    0.879E-01
DAV:  23    -0.619566627726E+03   -0.49397E-04   -0.37671E-04 14424   0.961E-02    0.245E-01
DAV:  24    -0.619566651417E+03   -0.23691E-04   -0.17893E-05  6376   0.267E-02    0.780E-02
DAV:  25    -0.619566681081E+03   -0.29664E-04   -0.53296E-05 11720   0.253E-02    0.697E-02
DAV:  26    -0.619566611859E+03    0.69222E-04   -0.15955E-04 13320   0.701E-02    0.110E-01
DAV:  27    -0.619566605396E+03    0.64625E-05   -0.26617E-06  5880   0.926E-03
   1 F= -.61956661E+03 E0= -.61950419E+03  d E =-.124839E+00
```

```
  FREE ENERGIE OF THE ION-ELECTRON SYSTEM (eV)
  ---------------------------------------------------
  free  energy   TOTEN  =      -619.56660540 eV

  energy  without entropy=     -619.44176624  energy(sigma->0) =     -619.50418582
 POSITION                                       TOTAL-FORCE (eV/Angst)
 -----------------------------------------------------------------------------------
      0.00000      5.66942      5.66942        -0.000000      0.171253      0.171253
      0.00000      1.89452      1.89452        -0.000000     -0.035420     -0.035420
      0.00000      3.78904      3.78904        -0.000000     -0.040096     -0.040096
      1.89452      0.00000      1.89452        -0.020592      0.003799     -0.016202
      1.89452      1.89452      3.78904         0.000038     -0.007534     -0.007649
      1.89452      3.78904      5.68356         0.021486     -0.016982      0.003807
      3.78904      0.00000      3.78904        -0.021486      0.003807     -0.016982
      3.78904      1.89452      5.68356         0.020592     -0.016202      0.003799
      3.78904      3.78904      7.57808        -0.000038     -0.007649     -0.007534
      1.89452      1.89452      0.00000        -0.020592     -0.016202      0.003799
      1.89452      3.78904      1.89452         0.000038     -0.007649     -0.007534
      1.89452      5.68356      3.78904         0.021486      0.003807     -0.016982
      3.78904      1.89452      1.89452        -0.002157     -0.005258     -0.005258
      3.78904      3.78904      3.78904         0.002294     -0.005156     -0.005156
      3.78904      5.68356      5.68356        -0.000053      0.001844      0.001844
      5.68356      1.89452      3.78904        -0.000000      0.004411      0.004267
      5.68356      3.78904      5.68356        -0.000000     -0.004462      0.001579
      5.68356      5.68356      7.57808        -0.000000      0.001768     -0.004639
      3.78904      3.78904      0.00000        -0.021486     -0.016982      0.003807
      3.78904      5.68356      1.89452         0.020592      0.003799     -0.016202
      3.78904      7.57808      3.78904        -0.000038     -0.007534     -0.007649
      5.68356      3.78904      1.89452        -0.000000      0.004267      0.004411
      5.68356      5.68356      3.78904        -0.000000      0.001579     -0.004462
      5.68356      7.57808      5.68356        -0.000000     -0.004639      0.001768
      7.57808      3.78904      3.78904        -0.002294     -0.005156     -0.005156
      7.57808      5.68356      5.68356         0.000053      0.001844      0.001844
      7.57808      7.57808      7.57808         0.002157     -0.005258     -0.005258
 -----------------------------------------------------------------------------------
    total drift:                                0.000000      0.000220      0.000220
```

## Frequencies at the wave vectors that the supercell holds, in THz

(0.333, 0.333, 0.333): 3.72 3.72 6.88

(0.333, 0.333, −0.333): 4.45 6.01 6.22

(0.000, −0.333, −0.333): 4.99 4.99 6.98

Further known sources of error: the electrons' incomplete convergence.
